# Optical properties: SrMnAg2I8, polymorph S19

The nominal charges in SrMnAg2I8 are Sr +2, Mn +4, Ag +1 and I -1.

Optical properties of SrMnAg2I8 in polymorph S19
Structure: S19 (P21), 24 atoms
Spins: parallel, the lowest order found in this cell; U − J: Mn 1.8 eV, as calculated in VASP for this composition, chosen within the range tried to match HSE06's moment
Method: independent electrons in r²SCAN+rVV10+U, shifted by 0.52 eV to HSE06's gap
Left out: excitons, local fields (not in the ±; a field response has them), transitions that need a phonon, spin–orbit coupling in the spectrum, bands over 26 eV up, transitions within an open shell
Not converged: absorption just above the edge, and so its onset and a film's efficiency


VASP, diagonal of the static dielectric tensor before the shift (principal values and birefringence use the whole tensor)
     E(ev)        X           Y           Z
    0.000000    5.051248    5.785464    9.349527

VASP, HSE06's levels at the band edges (eV)
 spin component 1
 k-point     5 :      -0.2500    0.0000   -0.5000
  band No.  band energies     occupation
    123       2.1262      1.00000
    124       2.3818      1.00000
    125       4.2665      0.00000
    126       4.3096      0.00000
 spin component 2
 k-point     1 :       0.0000    0.0000    0.0000
  band No.  band energies     occupation
    113       2.1215      1.00000
    114       2.2224      1.00000
    115       3.8447      0.00000
    116       4.7939      0.00000

Direct transitions in r²SCAN+rVV10+U, with oscillator strengths f along x, y, z
lowest: 1.020 eV at Γ in spin 1, (I p 75%, Mn d 13% and Ag d 10%) → (I p 84%), f = 0.0000, 0.0227, 0.0000
lowest with f ≥ 0.05: 1.185 eV at (0.062, 0.125, 0.25) in spin 1, (I p 73%, Ag d 13% and Mn d 12%) → (I p 85%), f = 0.0057, 0.0106, 0.1754

First and highest prominent peaks of the mean ε₂ below 12 eV
2.24 eV: 8.17, I p → I p 64% and Ag d → I p 19%
7.26 eV: 6.66, I p → Sr d 28% and I p → I d 12%

Gap within each spin, in r²SCAN+U and in HSE06, both at 500 eV on a 3×2×1 mesh plus the band edges' points, with no rVV10 (eV)
spin 1: 0.94, 1.46
spin 2: 1.08, 1.60

Highest prominent peak of the loss function below 25 eV
18.6 eV: 2.14

Colour of daylight after 10 µm (CIELAB)
after the shift: L* 0, a* 0, b* 0
with no shift: L* 0, a* 0, b* 0

Values (± is the change between k-meshes, and at least the last digit; the spectrum's two meshes share their count along a₃)
Gap in r²SCAN+rVV10+U (eV): 0.94
Gap in HSE06 (eV): 1.46 ± 0.01
Least direct gap after the shift (eV): 1.54 ± 0.01
Gap in HSE06 with r²SCAN+U's spin–orbit change (eV): 1.43 ± 0.01
Mean electronic permittivity after the shift: 5.98 ± 0.01
Most that the missing bands could add to it, by the sum rule: 0.15
Mean permittivity with no shift: 6.72
Mean index at 1064 nm: 2.550 ± 0.003
Birefringence at 1064 nm without local fields: 0.976 ± 0.003
Energy at which absorption first reaches 1 per µm (eV): 1.72 ± 0.01
Absorption 0.5 eV above the least direct gap (1/µm): 13.7 ± 0.8
Ideal solar efficiency of a 500 nm film (%): 24.1 ± 0.1
Solar limit of a perfect absorber with the same gap (%): 32.6 ± 0.1



Wall time and hardware
r²SCAN+rVV10+U, self-consistent (for the spectrum), in VASP at 600 eV, 24 atoms of S19 (P21), 12 k-points, 150 bands: 679 s on 60 CPU cores (AMD EPYC)
r²SCAN+rVV10+U, dielectric function at the held density (for the spectrum), in VASP at 600 eV, 24 atoms of S19 (P21), 6 k-points, 420 bands: 234 s on 60 CPU cores (AMD EPYC)
r²SCAN+rVV10+U, dielectric function at the held density (for the spectrum), in VASP at 600 eV, 24 atoms of S19 (P21), 16 k-points, 420 bands: 550 s on 60 CPU cores (AMD EPYC)
r²SCAN+rVV10+U, dipoles at single k-points at the held density (for the spectrum), in VASP at 600 eV, 24 atoms of S19 (P21), 3 k-points, 180 bands: 109 s on 60 CPU cores (AMD EPYC)
r²SCAN+U, self-consistent (for HSE06's gap), in VASP at 500 eV, 24 atoms of S19 (P21), 4 k-points, 145 bands: 199 s on 60 CPU cores (Intel(R) Xeon(R) Processor)
r²SCAN+U, continued with the band edges' points (for HSE06's gap), in VASP at 500 eV, 24 atoms of S19 (P21), 5 k-points, 144 bands: 102 s on 60 CPU cores (Intel(R) Xeon(R) Processor)
HSE06, self-consistent from converged r²SCAN+U orbitals (for HSE06's gap), in VASP at 500 eV, 24 atoms of S19 (P21), 5 k-points, 132 bands: 562 s on 60 CPU cores (Intel(R) Xeon(R) Processor)
r²SCAN+U, self-consistent (for the error bar of HSE06's gap), in VASP at 500 eV, 24 atoms of S19 (P21), 2 k-points, 150 bands: 137 s on 60 CPU cores (Intel(R) Xeon(R) Processor)
r²SCAN+U, continued with the band edges' points (for the error bar of HSE06's gap), in VASP at 500 eV, 24 atoms of S19 (P21), 3 k-points, 145 bands: 87 s on 60 CPU cores (Intel(R) Xeon(R) Processor)
HSE06, self-consistent from converged r²SCAN+U orbitals (for the error bar of HSE06's gap), in VASP at 500 eV, 24 atoms of S19 (P21), 3 k-points, 140 bands: 193 s on 60 CPU cores (Intel(R) Xeon(R) Processor)
r²SCAN+U, self-consistent (for the spin–orbit change), in VASP at 500 eV, 24 atoms of S19 (P21), 2 k-points, 150 bands: 184 s on 60 CPU cores (Intel(R) Xeon(R) Processor)
r²SCAN+U, continued with the band edges' points (for the spin–orbit change), in VASP at 500 eV, 24 atoms of S19 (P21), 3 k-points, 145 bands: 115 s on 60 CPU cores (Intel(R) Xeon(R) Processor)
Rough PBE+U steps, only to start the orbitals of spinors (for the spin–orbit change), in VASP at 500 eV, 24 atoms of S19 (P21), 3 k-points, 290 bands: 147 s on 60 CPU cores (Intel(R) Xeon(R) Processor)
r²SCAN+U with spin–orbit coupling, self-consistent (for the spin–orbit change), in VASP at 500 eV, 24 atoms of S19 (P21), 3 k-points, 290 bands: 505 s on 60 CPU cores (Intel(R) Xeon(R) Processor)
r²SCAN+U with spin–orbit coupling, continued with the band edges' points (for the spin–orbit change), in VASP at 500 eV, 24 atoms of S19 (P21), 4 k-points, 300 bands: 357 s on 60 CPU cores (Intel(R) Xeon(R) Processor)

Further known sources of error: the limited number of empty bands.
